# A search for the voltage window for F1-1: RbMg2Tl4HgI10

Its self-consistent runs, the preliminary ones and those for corrections included. Energies and band edges depend on the cutoff and k-points, and different programs and functionals share no zero
| Program | Functional | Cutoff (eV) | Cell | Å³/atom | k-points | Energy (eV) | Pressure (GPa) | Largest force (eV/Å) |
| --- | --- | --- | --- | --- | --- | --- | --- | --- |
| VASP | r2scan+rvv10 (spin) | 500 | Hg2I2 | 38.047 | 8 | −147.15864 |  | 0.0830 |
| VASP | r2scan+rvv10 | 600 | Hg2I2 | 35.786 | 6 | −147.21020 | −0.031 | 0.0011 |
| VASP | r2scan+rvv10 | 600 | Hg2I2 | 35.786 | 20 | −147.23502 | −0.047 | 0.0336 |
| VASP | r2scan+rvv10 (spin) | 500 | Rb4Mg4I12 | 38.089 | 5 | −400.24594 |  | 0.0446 |
| VASP | r2scan+rvv10 | 600 | Rb4Mg4I12 | 37.175 | 4 | −400.28559 | 0.005 | 0.0042 |
| VASP | r2scan+rvv10 | 600 | Rb4Mg4I12 | 37.175 | 14 | −400.29564 | −0.006 | 0.0042 |
| VASP | r2scan+rvv10 (spin) | 500 | Tl8Mg2I12 | 38.401 | 4 | −739.97210 |  | 0.0700 |
| VASP | r2scan+rvv10 | 600 | Tl8Mg2I12 | 36.586 | 3 | −740.09850 | 0.022 | 0.0115 |
| VASP | r2scan+rvv10 | 600 | Tl8Mg2I12 | 36.586 | 9 | −740.14192 | −0.019 | 0.0382 |
| VASP | r2scan+rvv10 (spin) | 500 | Tl8Hg2I12 | 38.517 | 4 | −824.30363 |  | 0.1247 |
| VASP | r2scan+rvv10 | 600 | Tl8Hg2I12 | 37.020 | 3 | −824.35191 | 0.046 | 0.0300 |
| VASP | r2scan+rvv10 | 600 | Tl8Hg2I12 | 37.020 | 9 | −824.46709 | −0.034 | 0.0421 |
| VASP | r2scan+rvv10 (spin) | 500 | Rb8Mg2I12 | 44.850 | 4 | −461.84681 |  | 0.0264 |
| VASP | r2scan+rvv10 | 600 | Rb8Mg2I12 | 43.267 | 2 | −461.90608 | 0.022 | 0.0085 |
| VASP | r2scan+rvv10 | 600 | Rb8Mg2I12 | 43.267 | 6 | −461.91728 | 0.013 | 0.0071 |
| VASP | r2scan+rvv10 (spin) | 500 | Mg4Tl4I12 | 36.178 | 5 | −539.10993 |  | 0.0455 |
| VASP | r2scan+rvv10 | 600 | Mg4Tl4I12 | 35.036 | 4 | −539.16851 | 0.041 | 0.0116 |
| VASP | r2scan+rvv10 | 600 | Mg4Tl4I12 | 35.036 | 14 | −539.17511 | 0.021 | 0.0189 |
| VASP | r2scan+rvv10 (spin) | 500 | Tl2Hg3 | 27.674 | 10 | −251.21065 |  | 0.0053 |
| VASP | r2scan+rvv10 | 600 | Tl2Hg3 | 26.554 | 12 | −251.58824 | 0.008 | 0.0070 |
| VASP | r2scan+rvv10 | 600 | Tl2Hg3 | 26.460 | 14 | −251.49648 | −0.077 | 0.0101 |
| VASP | r2scan+rvv10 (spin) | 500 | Tl2Hg3 | 26.460 | 30 | −251.34206 |  | 0.0757 |
| VASP | r2scan+rvv10 | 500 | Tl2Hg3 | 26.460 | 30 | −251.34205 |  | 0.0767 |
| VASP | r2scan+rvv10 | 600 | Tl2Hg3 | 26.460 | 51 | −251.37126 | 0.154 | 0.0974 |
| VASP | r2scan+rvv10 (spin) | 500 | Tl3Hg4 | 27.773 | 9 | −352.56950 |  | 0.1638 |
| VASP | r2scan+rvv10 | 600 | Tl3Hg4 | 27.026 | 16 | −352.76331 | −0.034 | 0.0022 |
| VASP | r2scan+rvv10 | 600 | Tl3Hg4 | 27.012 | 16 | −352.76317 | −0.005 | 0.0024 |
| VASP | r2scan+rvv10 (spin) | 500 | Tl3Hg4 | 27.012 | 34 | −352.68000 |  | 0.0282 |
| VASP | r2scan+rvv10 | 500 | Tl3Hg4 | 27.012 | 34 | −352.68000 |  | 0.0278 |
| VASP | r2scan+rvv10 | 600 | Tl3Hg4 | 27.012 | 57 | −352.71464 | −0.023 | 0.0454 |
| VASP | r2scan+rvv10 (spin) | 500 | Tl15Hg1 | 30.185 | 6 | −837.72360 |  | 0.0971 |
| VASP | r2scan+rvv10 | 600 | Tl15Hg1 | 29.001 | 6 | −837.87558 | 0.060 | 0.0062 |
| VASP | r2scan+rvv10 | 600 | Tl15Hg1 | 29.001 | 18 | −837.58640 | 0.157 | 0.0961 |
| VASP | r2scan+rvv10 (spin) | 500 | Mg1I2 | 36.276 | 12 | −56.35275 |  | 0.0445 |
| VASP | r2scan+rvv10 | 600 | Mg1I2 | 34.425 | 7 | −56.37013 | −0.008 | 0.0004 |
| VASP | r2scan+rvv10 | 600 | Mg1I2 | 34.425 | 31 | −56.37313 | −0.014 | 0.0041 |
| VASP | r2scan+rvv10 (spin) | 500 | Rb4I12 | 44.844 | 6 | −370.01121 |  | 0.0661 |
| VASP | r2scan+rvv10 | 600 | Rb4I12 | 43.202 | 5 | −370.06227 | −0.007 | 0.0114 |
| VASP | r2scan+rvv10 | 600 | Rb4I12 | 43.202 | 12 | −370.06806 | −0.017 | 0.0132 |
| VASP | r2scan+rvv10 (spin) | 500 | Rb4Hg4I12 | 45.259 | 5 | −568.20983 |  | 0.0509 |
| VASP | r2scan+rvv10 | 600 | Rb4Hg4I12 | 42.913 | 3 | −568.33560 | 0.013 | 0.0082 |
| VASP | r2scan+rvv10 | 600 | Rb4Hg4I12 | 42.913 | 11 | −568.36388 | −0.002 | 0.0241 |
| VASP | r2scan+rvv10 (spin) | 500 | Rb8Hg2I12 | 43.030 | 4 | −546.18133 |  | 0.1006 |
| VASP | r2scan+rvv10 | 600 | Rb8Hg2I12 | 41.771 | 3 | −546.21779 | 0.033 | 0.0171 |
| VASP | r2scan+rvv10 | 600 | Rb8Hg2I12 | 41.771 | 9 | −546.26815 | 0.005 | 0.0394 |
| VASP | r2scan+rvv10 (spin) | 500 | Tl5Mg3I12 | 38.899 | 6 | −584.83776 |  | 0.0900 |
| VASP | r2scan+rvv10 | 600 | Tl5Mg3I12 | 36.919 | 6 | −584.98079 | −0.023 | 0.0074 |
| VASP | r2scan+rvv10 | 600 | Tl5Mg3I12 | 36.919 | 15 | −584.99201 | −0.043 | 0.0336 |
| VASP | r2scan+rvv10 (spin) | 500 | Tl3Hg5 | 27.599 | 9 | −402.01440 |  | 0.0402 |
| VASP | r2scan+rvv10 | 600 | Tl3Hg5 | 25.996 | 9 | −402.14289 | 0.057 | 0.0052 |
| VASP | r2scan+rvv10 (spin) | 500 | Tl3Hg5 | 25.996 | 26 | −401.33016 |  | 0.1306 |
| VASP | r2scan+rvv10 | 500 | Tl3Hg5 | 25.996 | 26 | −401.33016 |  | 0.1315 |
| VASP | r2scan+rvv10 | 600 | Tl3Hg5 | 25.996 | 40 | −401.41467 | 0.934 | 0.1245 |
| VASP | r2scan+rvv10 | 600 | Tl3Hg5 | 26.641 | 40 | −401.44537 | −0.038 | 0.0067 |
